# A search for the first reaction for S4: Sr2HSN

Its self-consistent runs, the preliminary ones and those for corrections included. Energies and band edges depend on the cutoff and k-points, and different programs and functionals share no zero
| Program | Functional | Cutoff (eV) | Cell | Å³/atom | k-points | Energy (eV) | Pressure (GPa) | Largest force (eV/Å) |
| --- | --- | --- | --- | --- | --- | --- | --- | --- |
| VASP | r2scan+rvv10 (spin) | 500 | Sr1S1 | 27.654 | 10 | −32.35465 |  | 0.0000 |
| VASP | r2scan+rvv10 | 600 | Sr1S1 | 27.255 | 8 | −32.35205 | −0.009 | 0.0000 |
| VASP | r2scan+rvv10 | 600 | Sr1S1 | 27.255 | 20 | −32.35775 | −0.011 | 0.0000 |
| VASP | r2scan+rvv10 (spin) | 500 | Sr4H4N4 | 13.893 | 12 | −138.14850 |  | 0.1686 |
| VASP | r2scan+rvv10 | 600 | Sr4H4N4 | 13.649 | 10 | −138.18239 | −0.018 | 0.0148 |
| VASP | r2scan+rvv10 | 600 | Sr4H4N4 | 13.649 | 30 | −138.19137 | −0.021 | 0.0123 |
| VASP | r2scan+rvv10 (spin) | 500 | Al2N2 | 10.408 | 21 | −38.05245 |  | 0.0016 |
| VASP | r2scan+rvv10 | 600 | Al2N2 | 10.348 | 15 | −38.04971 | 0.057 | 0.0006 |
| VASP | r2scan+rvv10 | 600 | Al2N2 | 10.348 | 56 | −38.05494 | 0.065 | 0.0033 |
| VASP | r2scan+rvv10 (spin) | 500 | Sr4H8 | 14.880 | 12 | −113.68994 |  | 0.0413 |
| VASP | r2scan+rvv10 | 600 | Sr4H8 | 14.653 | 10 | −113.72407 | −0.007 | 0.0035 |
| VASP | r2scan+rvv10 | 600 | Sr4H8 | 14.653 | 28 | −113.72440 | −0.083 | 0.0036 |
| VASP | r2scan+rvv10 (spin) | 500 | Sr6Al6N10 | 14.680 | 11 | −276.89269 |  | 0.0882 |
| VASP | r2scan+rvv10 | 600 | Sr6Al6N10 | 14.515 | 7 | −276.90747 | 0.030 | 0.0238 |
| VASP | r2scan+rvv10 | 600 | Sr6Al6N10 | 14.515 | 42 | −276.91407 | 0.043 | 0.0221 |
| VASP | r2scan+rvv10 (spin) | 500 | Sr12Al8N16 | 15.692 | 6 | −477.56595 |  | 0.0551 |
| VASP | r2scan+rvv10 | 600 | Sr12Al8N16 | 15.502 | 5 | −477.58029 | 0.028 | 0.0143 |
| VASP | r2scan+rvv10 | 600 | Sr12Al8N16 | 15.502 | 16 | −477.59835 | 0.032 | 0.0156 |
